# More states and competing phases in DFT: AlAg10B5Se6S8

DFT here is VASP in r²SCAN+rVV10.

B2S3, as DFT relaxed it:
P21/c; a 3.998, b 10.715, c 18.662, α 90.0, β 98.2, γ 90.0
B 4e 0.749 0.684 0.902
B 4e 0.935 0.037 0.321
B 4e 0.053 0.216 0.743
B 4e 0.451 0.100 0.010
S 4e 0.198 0.295 0.668
S 4e 0.035 0.794 0.675
S 4e 0.394 0.234 0.514
S 4e 0.193 0.483 0.095
S 4e 0.021 0.949 0.244
S 4e 0.401 0.969 0.070
B has 3 S at 1.79–1.83 Å.

The relaxation of B2S3 on the coarser k-mesh, printed by the script:
step   energy/eV  volume/Å³  force/(eV/Å)  pressure/GPa  cycles
   1  -323.51955    940.243        0.0992        -0.613       9
   2  -323.62389    925.004        0.0981        -0.569       9
   3  -323.72223    911.343        0.0979        -0.555       9
   4  -323.81653      898.4         0.097         -0.54       9
   5  -323.90777    885.723        0.0947        -0.522       9
   6  -323.99485    873.083        0.0908        -0.497       9
   7    -324.077    860.215         0.085        -0.459       9
   8  -324.15193    847.145        0.0771        -0.407       9
   9  -324.21784    833.719        0.0665        -0.338       9
  10  -324.27134     819.93        0.0523        -0.248       9
  11  -324.30781     805.86        0.0334        -0.125       9
  12  -324.32235    791.238         0.006         0.033       9

VASP's OSZICAR for B2S3, on the final 6×2×2 k-mesh:
       N       E                     dE             d eps       ncg     rms          rms(c)
DAV:   1    -0.324431218455E+03   -0.32443E+03   -0.67498E+00  5288   0.974E+00    0.422E+00
DAV:   2    -0.324347921414E+03    0.83297E-01   -0.28528E-01  5408   0.174E+00    0.299E+00
DAV:   3    -0.324361760542E+03   -0.13839E-01   -0.22853E-01  5504   0.118E+00    0.493E-01
DAV:   4    -0.324351124165E+03    0.10636E-01   -0.60544E-02  5504   0.730E-01    0.421E-01
DAV:   5    -0.324351398164E+03   -0.27400E-03   -0.60717E-03  5520   0.237E-01    0.986E-02
DAV:   6    -0.324351431123E+03   -0.32959E-04   -0.40161E-04  6024   0.651E-02    0.753E-02
DAV:   7    -0.324351462036E+03   -0.30913E-04   -0.12442E-04  5560   0.314E-02    0.158E-02
DAV:   8    -0.324351464028E+03   -0.19923E-05   -0.73673E-06  3432   0.113E-02
   1 F= -.32435146E+03 E0= -.32435146E+03  d E =-.190179E-11

Se, as DFT relaxed it:
P3221; a 4.321, b 4.321, c 5.025, α 90.0, β 90.0, γ 120.0
Se 3b 0.227 0.000 0.167
Se–Se contacts of 2.39 Å.

The relaxation of Se on the coarser k-mesh, printed by the script:
step  energy/eV  volume/Å³  force/(eV/Å)  pressure/GPa  cycles
   1  -42.43173     93.942        0.1435        -0.918       8
   2  -42.44611     92.073        0.1413        -0.785      10
   3  -42.48799      84.55        0.1591        -0.016      11
   4  -42.49432     79.294        0.0917         0.729      10
   5   -42.4967     81.234        0.0034         0.011      10

VASP's OSZICAR for Se, on the final 9×9×7 k-mesh:
       N       E                     dE             d eps       ncg     rms          rms(c)
DAV:   1    -0.424946337208E+02   -0.42495E+02   -0.27271E-01  3408   0.328E+00    0.180E-01
DAV:   2    -0.424967003048E+02   -0.20666E-02   -0.12193E-02  4392   0.531E-01    0.134E-01
DAV:   3    -0.424969754998E+02   -0.27519E-03   -0.60972E-04  3792   0.162E-01    0.247E-02
DAV:   4    -0.424969859569E+02   -0.10457E-04   -0.82491E-05  4392   0.472E-02    0.141E-02
DAV:   5    -0.424969899568E+02   -0.39999E-05   -0.12742E-05  3912   0.255E-02    0.354E-03
DAV:   6    -0.424969902246E+02   -0.26774E-06   -0.15070E-06  3768   0.547E-03
   1 F= -.42496990E+02 E0= -.42496990E+02  d E =-.401412E-13

BS2, as DFT relaxed it:
P21/c; a 6.800, b 10.539, c 7.698, α 90.0, β 117.6, γ 90.0
B 4e 0.327 0.367 0.235
B 4e 0.520 0.134 0.251
S 4e 0.256 0.533 0.228
S 4e 0.582 0.302 0.258
S 4e 0.255 0.086 0.224
S 4e 0.111 0.261 0.216
B has 3 S at 1.79–1.81 Å; S–S contacts of 2.07 Å.

The relaxation of BS2 on the coarser k-mesh, printed by the script:
step   energy/eV  volume/Å³  force/(eV/Å)  pressure/GPa  cycles
   1  -194.15465    583.993        0.1132        -0.912      10
   2  -194.23311     572.37        0.1184        -0.863      10
   3  -194.33612    557.569         0.116        -0.814      10
   4   -194.4403    541.914        0.1087        -0.734       9
   5  -194.53875    525.548        0.0893        -0.619      10
   6  -194.61584    509.177        0.0632        -0.422      10
   7  -194.65666    492.598        0.0287        -0.117      10
   8  -194.65829    486.731        0.0475         0.185       8
   9  -194.65653    486.356        0.0646        -0.022       9
  10  -194.65907    488.759        0.0111         0.054       9

VASP's OSZICAR for BS2, on the final 4×4×2 k-mesh:
       N       E                     dE             d eps       ncg     rms          rms(c)
DAV:   1    -0.194743757676E+03   -0.19474E+03   -0.43554E+00  4336   0.914E+00    0.331E+00
DAV:   2    -0.194661236960E+03    0.82521E-01   -0.22986E-01  4420   0.192E+00    0.230E+00
DAV:   3    -0.194664626376E+03   -0.33894E-02   -0.13942E-01  4512   0.115E+00    0.622E-01
DAV:   4    -0.194662159878E+03    0.24665E-02   -0.35155E-02  4616   0.736E-01    0.304E-01
DAV:   5    -0.194661627231E+03    0.53265E-03   -0.32786E-03  4384   0.255E-01    0.101E-01
DAV:   6    -0.194661737943E+03   -0.11071E-03   -0.60841E-04  5120   0.818E-02    0.971E-02
DAV:   7    -0.194661737282E+03    0.66086E-06   -0.28125E-05  4152   0.226E-02
   1 F= -.19466174E+03 E0= -.19466174E+03  d E =-.355478E-12

Al2Ag2Se3S, as DFT relaxed it:
C2; a 12.116, b 5.992, c 5.831, α 90.0, β 118.6, γ 90.0
Al 4c 0.625 0.126 0.373
Ag 4c 0.888 0.127 0.092
Se 2b 0.000 0.403 0.500
Se 4c 0.740 0.390 0.710
S 2a 0.000 0.813 0.000
Al has 4 Se/S at 2.26–2.39 Å; Ag has 4 Se/S at 2.52–2.74 Å.

The relaxation of Al2Ag2Se3S on the coarser k-mesh, printed by the script:
step   energy/eV  volume/Å³  force/(eV/Å)  pressure/GPa  cycles
   1  -107.24657     189.56        0.0464        -0.845      10
   2  -107.25409    185.793        0.0465         0.399      13
   3  -107.25946    186.507        0.0223         0.042      12
   4  -107.26093    186.423        0.0285        -0.103      12
   5  -107.25563    185.447        0.0861        -0.225      11
   6  -107.26172    185.925        0.0098        -0.002      12

VASP's OSZICAR for Al2Ag2Se3S, on the final 5×5×5 k-mesh:
       N       E                     dE             d eps       ncg     rms          rms(c)
DAV:   1    -0.107332032046E+03   -0.10733E+03   -0.22953E+00  5392   0.136E+01    0.255E+00
DAV:   2    -0.107263812795E+03    0.68219E-01   -0.27180E-01  6048   0.104E+01    0.184E+00
DAV:   3    -0.107268610023E+03   -0.47972E-02   -0.87162E-02  5808   0.197E+00    0.117E+00
DAV:   4    -0.107269028498E+03   -0.41848E-03   -0.25584E-02  5400   0.337E+00    0.457E-01
DAV:   5    -0.107268006017E+03    0.10225E-02   -0.76723E-03  5640   0.181E+00    0.821E-02
DAV:   6    -0.107267996357E+03    0.96598E-05   -0.84542E-04  4752   0.168E-01    0.604E-02
DAV:   7    -0.107268029077E+03   -0.32721E-04   -0.55037E-05  5544   0.675E-02    0.155E-02
DAV:   8    -0.107268031403E+03   -0.23251E-05   -0.10428E-06  2872   0.239E-02
   1 F= -.10726803E+03 E0= -.10726803E+03  d E =-.332293E-93

Al2Ag2SeS3, as DFT relaxed it:
C2; a 11.861, b 5.721, c 5.828, α 90.0, β 118.6, γ 90.0
Al 4c 0.373 0.882 0.118
Ag 4c 0.135 0.864 0.371
Se 2b 0.000 0.158 0.500
S 2a 0.000 0.585 0.000
S 4c 0.251 0.132 0.204
Al has 4 Se/S at 2.25–2.38 Å; Ag has 4 Se/S at 2.54–2.67 Å.

The relaxation of Al2Ag2SeS3 on the coarser k-mesh, printed by the script:
step  energy/eV  volume/Å³  force/(eV/Å)  pressure/GPa  cycles
   1  -95.34001    176.328        0.0515        -1.018      10
   2  -95.34816    172.825         0.053         0.351      13
   3  -95.35056    173.612         0.006         0.046      11

VASP's OSZICAR for Al2Ag2SeS3, on the final 5×5×5 k-mesh:
       N       E                     dE             d eps       ncg     rms          rms(c)
DAV:   1    -0.954045854799E+02   -0.95405E+02   -0.23227E+00  5416   0.135E+01    0.274E+00
DAV:   2    -0.953478369449E+02    0.56749E-01   -0.25186E-01  6160   0.104E+01    0.205E+00
DAV:   3    -0.953528600473E+02   -0.50231E-02   -0.84403E-02  5944   0.193E+00    0.122E+00
DAV:   4    -0.953533639204E+02   -0.50387E-03   -0.28110E-02  5408   0.346E+00    0.469E-01
DAV:   5    -0.953520967573E+02    0.12672E-02   -0.82926E-03  5632   0.200E+00    0.105E-01
DAV:   6    -0.953521182740E+02   -0.21517E-04   -0.92407E-04  5768   0.199E-01    0.600E-02
DAV:   7    -0.953521477867E+02   -0.29513E-04   -0.42527E-05  5424   0.523E-02    0.161E-02
DAV:   8    -0.953521502778E+02   -0.24911E-05   -0.23783E-06  3032   0.310E-02    0.804E-03
DAV:   9    -0.953521550716E+02   -0.47939E-05   -0.54195E-06  3496   0.235E-02    0.177E-03
DAV:  10    -0.953521551556E+02   -0.83926E-07   -0.24839E-06  2776   0.259E-02
   1 F= -.95352155E+02 E0= -.95352155E+02  d E =-.190245E-44

AlAgSeS, as DFT relaxed it:
Cc; a 8.255, b 8.281, c 6.642, α 90.0, β 127.5, γ 90.0
Al 4a 0.631 0.121 0.501
Ag 4a 0.616 0.354 0.999
Se 4a 0.268 0.137 0.244
S 4a 0.734 0.097 0.256
Al has 4 Se/S at 2.26–2.38 Å; Ag has 4 Se/S at 2.52–2.69 Å.

The relaxation of AlAgSeS on the coarser k-mesh, printed by the script:
step   energy/eV  volume/Å³  force/(eV/Å)  pressure/GPa  cycles
   1  -101.28563    182.761        0.0568        -0.889      10
   2  -101.29282    179.129         0.054         0.416      13
   3  -101.29626    180.019        0.0128         0.023      11

VASP's OSZICAR for AlAgSeS, on the final 5×5×5 k-mesh:
       N       E                     dE             d eps       ncg     rms          rms(c)
DAV:   1    -0.101360689457E+03   -0.10136E+03   -0.23118E+00  5368   0.136E+01    0.264E+00
DAV:   2    -0.101297462695E+03    0.63227E-01   -0.26566E-01  6128   0.105E+01    0.194E+00
DAV:   3    -0.101302568427E+03   -0.51057E-02   -0.88841E-02  5880   0.198E+00    0.121E+00
DAV:   4    -0.101303011462E+03   -0.44303E-03   -0.27967E-02  5456   0.347E+00    0.479E-01
DAV:   5    -0.101301836448E+03    0.11750E-02   -0.82151E-03  5680   0.192E+00    0.984E-02
DAV:   6    -0.101301836966E+03   -0.51799E-06   -0.88875E-04  4752   0.182E-01    0.595E-02
DAV:   7    -0.101301870400E+03   -0.33434E-04   -0.71167E-05  5752   0.811E-02    0.164E-02
DAV:   8    -0.101301873345E+03   -0.29459E-05   -0.19315E-06  2944   0.159E-02    0.995E-03
DAV:   9    -0.101301877840E+03   -0.44943E-05   -0.16720E-06  3048   0.269E-02    0.118E-03
DAV:  10    -0.101301877735E+03    0.10507E-06   -0.37279E-06  2744   0.160E-02
   1 F= -.10130188E+03 E0= -.10130188E+03  d E =-.704560E-14

AgSe, as DFT relaxed it:
Pnma; a 19.057, b 8.210, c 4.417, α 90.0, β 90.0, γ 90.0
Ag 8d 0.935 0.992 0.691
Ag 4c 0.167 0.750 0.209
Ag 4c 0.548 0.250 0.695
Se 8d 0.339 0.967 0.384
Se 4c 0.729 0.250 0.391
Se 4c 0.462 0.250 0.171
Ag has 3 or 4 Se at 2.64–3.14 Å; Se–Se contacts of 2.42 Å.

The relaxation of AgSe on the coarser k-mesh, printed by the script:
step   energy/eV  volume/Å³  force/(eV/Å)  pressure/GPa  cycles
   1  -528.55578    726.334        0.1247        -1.486      10
   2  -528.67851    711.874        0.1187        -0.882      12
   3  -528.77725    699.885        0.0785        -0.425      16
   4  -528.80615    692.282        0.0335         0.059      11
   5  -528.80982    691.062        0.0226         0.055      12

VASP's OSZICAR for AgSe, on the final 5×3×2 k-mesh:
       N       E                     dE             d eps       ncg     rms          rms(c)
DAV:   1    -0.529312927485E+03   -0.52931E+03   -0.10688E+01  8472   0.171E+01    0.423E+00
DAV:   2    -0.528927388631E+03    0.38554E+00   -0.16784E+00  8560   0.106E+01    0.201E+00
DAV:   3    -0.528939232200E+03   -0.11844E-01   -0.30231E-01  9264   0.180E+00    0.955E-01
DAV:   4    -0.528938251906E+03    0.98029E-03   -0.59600E-02  8408   0.207E+00    0.455E-01
DAV:   5    -0.528935334988E+03    0.29169E-02   -0.17123E-02  8480   0.948E-01    0.576E-02
DAV:   6    -0.528935485704E+03   -0.15072E-03   -0.15328E-03  9144   0.200E-01    0.493E-02
DAV:   7    -0.528935520001E+03   -0.34297E-04   -0.10385E-04  7584   0.429E-02    0.236E-02
DAV:   8    -0.528935523819E+03   -0.38177E-05   -0.29605E-05  4080   0.533E-02
   1 F= -.52893552E+03 E0= -.52893552E+03  d E =-.142024E-14

AgSe2, as DFT relaxed it:
Pa-3; a 6.479, b 6.479, c 6.479, α 90.0, β 90.0, γ 90.0
Ag 4a 0.000 0.000 0.000
Se 8c 0.397 0.397 0.397
Ag has 6 Se at 2.74 Å; Se–Se contacts of 2.31 Å.

The relaxation of AgSe2 on the coarser k-mesh, printed by the script:
step   energy/eV  volume/Å³  force/(eV/Å)  pressure/GPa  cycles
   1  -189.34288    277.126        0.1449        -1.295      10
   2   -189.3607     271.62        0.1508        -0.109      11
   3  -189.36557    271.962        0.0045          0.05      14

VASP's OSZICAR for AgSe2, on the final 5×5×5 k-mesh:
       N       E                     dE             d eps       ncg     rms          rms(c)
DAV:   1    -0.189569755735E+03   -0.18957E+03   -0.37563E+00  2568   0.150E+01    0.245E+00
DAV:   2    -0.189445349510E+03    0.12441E+00   -0.58396E-01  2688   0.121E+01    0.112E+00
DAV:   3    -0.189452809533E+03   -0.74600E-02   -0.83062E-02  2176   0.128E+00    0.541E-01
DAV:   4    -0.189452935503E+03   -0.12597E-03   -0.17804E-02  2592   0.210E+00    0.231E-01
DAV:   5    -0.189452402006E+03    0.53350E-03   -0.47294E-03  2728   0.958E-01    0.287E-02
DAV:   6    -0.189452438398E+03   -0.36392E-04   -0.31159E-04  2792   0.153E-01    0.169E-02
DAV:   7    -0.189452448571E+03   -0.10173E-04   -0.47416E-05  2480   0.716E-02    0.647E-03
DAV:   8    -0.189452444235E+03    0.43357E-05   -0.16838E-06  1168   0.199E-02    0.324E-03
DAV:   9    -0.189452446529E+03   -0.22940E-05   -0.95381E-07  1160   0.814E-03
   1 F= -.18945245E+03 E0= -.18944379E+03  d E =-.173157E-01
